# Fermi surface and conduction: Sc2Ti3Si3H30, polymorph S50

The nominal charges in Sc2Ti3Si3H30 are Sc +3, Ti +4, Si +4 and H -1.

The Fermi surface of state S50, which stands for 100% of the polymorph at 300 K (VASP, r²SCAN without spin polarisation or U; no spin–orbit coupling; BoltzTraP2; directions are Cartesian; ± is the change on a mesh twice as coarse)
| Quantity at 300 K | Value |
| --- | --- |
| Bands that are partly filled | 5 |
| The widest one's width (eV) | 2.01 |
| States per eV and atom | 0.0886 ± 0.0024 |
| Mean σ/τ (10¹⁹ S/(m s)) | 4.95 ± 0.18 |
| Unscreened plasma energy along (0.00, 0.00, 1.00) (eV) | under 0.01 |
| Unscreened plasma energy along (0.00, 1.00, 0.00) (eV) | 1.00 ± 0.04 |
| Unscreened plasma energy along (1.00, 0.00, 0.00) (eV) | 2.50 ± 0.07 |
| Root mean square speed (10⁶ m/s) | 0.34 |
| Resistivity times free path, for grains side by side (10⁻¹⁶ Ω m²) | 71.9 ± 0.2 |
| Seebeck coefficient with one time between collisions (μV/K) | +2.6 ± 0.6 |

Conditions
The crystal conducts over twenty times worse along (0.00, 0.00, 1.00) than across it, so band transport hardly applies that way.

Wall time and hardware
VASP, r²SCAN, the density and the bands on the dense mesh, with their sums; 38 atoms; 6657 s on 16 CPUs (Intel Xeon @ 2.80GHz)
